# Self-consistent phonons for S2: CaNi5Sn3

Its self-consistent runs, the preliminary ones and those for corrections included. Energies and band edges depend on the cutoff and k-points, and different programs and functionals share no zero
| Program | Functional | Cutoff (eV) | Cell | Å³/atom | k-points | Energy (eV) | Pressure (GPa) | Largest force (eV/Å) |
| --- | --- | --- | --- | --- | --- | --- | --- | --- |
| Our DFT code | r2scan+rvv10 | 500 | Ca2Ni10Sn6 | 16.606 | 12 | −98310.53541 | −0.124 | 0.0175 |
| Our DFT code | r2scan+rvv10 | 500 | Ca2Ni10Sn6 | 16.583 | 36 | −98310.55911 | −0.001 | 0.0009 |
| Our DFT code | r2scan+rvv10 | 500 | Ca2Ni10Sn6 | 16.583 | 63 | −98310.56388 | 0.001 | 0.0091 |
| Our DFT code | r2scan+rvv10 | 500 | Ca2Ni10Sn6 | 16.583 | 45 | −98310.56285 | 0.040 | 0.0160 |
| Our DFT code | r2scan+rvv10 | 500 | Ca4Ni20Sn12 | 17.176 | 23 | −196616.52850 | −0.387 | 2.7112 |
| Our DFT code | r2scan+rvv10 | 500 | Ca4Ni20Sn12 | 17.176 | 23 | −196616.79679 | 0.123 | 2.6757 |
| Our DFT code | r2scan+rvv10 | 500 | Ca4Ni20Sn12 | 17.176 | 23 | −196616.56072 | −1.095 | 2.9352 |
| Our DFT code | r2scan+rvv10 | 500 | Ca4Ni20Sn12 | 17.176 | 23 | −196616.57919 | −1.583 | 2.4467 |
| Our DFT code | r2scan+rvv10 | 500 | Ca4Ni20Sn12 | 17.176 | 23 | −196617.60301 | −1.627 | 3.1077 |
| Our DFT code | r2scan+rvv10 | 500 | Ca4Ni20Sn12 | 17.176 | 23 | −196616.56139 | −0.059 | 3.7351 |
| Our DFT code | r2scan+rvv10 | 500 | Ca4Ni20Sn12 | 17.176 | 23 | −196616.33851 | 0.264 | 3.3097 |
| Our DFT code | r2scan+rvv10 | 500 | Ca4Ni20Sn12 | 17.176 | 23 | −196616.71692 | −0.676 | 2.6543 |
| Our DFT code | r2scan+rvv10 | 500 | Ca4Ni20Sn12 | 17.176 | 23 | −196616.33816 | −1.564 | 2.4660 |
| Our DFT code | r2scan+rvv10 | 500 | Ca4Ni20Sn12 | 17.176 | 23 | −196616.55040 | −0.612 | 2.7525 |
| Our DFT code | r2scan+rvv10 | 500 | Ca4Ni20Sn12 | 17.176 | 23 | −196617.15950 | −1.356 | 3.7802 |
| Our DFT code | r2scan+rvv10 | 500 | Ca4Ni20Sn12 | 17.176 | 23 | −196617.06807 | −1.109 | 2.5947 |
| Our DFT code | r2scan+rvv10 | 500 | Ca4Ni20Sn12 | 17.176 | 23 | −196617.57528 | −1.162 | 2.6963 |
| Our DFT code | r2scan+rvv10 | 500 | Ca4Ni20Sn12 | 17.176 | 23 | −196617.47153 | −0.945 | 2.8398 |
